# Powder patterns and thermal motion: ZnFeNiI6, polymorph S194

DFT here is VASP in r²SCAN+rVV10.

The nominal charges in ZnFeNiI6 are Zn +2, Fe +2, Ni +2 and I -1.

Conventional cell of polymorph S194 at 300 K, from DFT's static cell and the learned potential's expansion by zero-point and thermal motion together
| Space group | a (Å) | b | c | α (°) | β | γ |
| --- | --- | --- | --- | --- | --- | --- |
| P1 | 4.105 | 7.029 | 20.707 | 89.2 | 89.9 | 90.0 |

Its highest X-ray peaks from 2θ = 3.1° to 70°, simulated for a wavelength of 1.5406 Å and lines 0.12° wide, each given by the reflection that adds the most at its top, and how far the learned potential's own cell would shift that
| h k l | d (Å) | 2θ (°) | Peak's height (highest = 100) | Shift in 2θ (°) |
| --- | --- | --- | --- | --- |
| 0 0 3 | 6.902 | 12.82 | 27 | 0.11 |
| 0 0 6 | 3.451 | 25.80 | 35 | 0.23 |
| 1 −1 3 | 3.146 | 28.35 | 100 | 0.32 |
| 0 2 −3 | 3.115 | 28.63 | 24 | −0.02 |
| −1 1 6 | 2.479 | 36.20 | 22 | 0.35 |
| 1 −3 0 | 2.035 | 44.49 | 34 | 0.07 |

Mean square displacements in S194 at 300 K, in the learned potential (Å²)
| Fe | Ni | Zn | I |
| --- | --- | --- | --- |
| 0.0185 | 0.0145 | 0.0243 | 0.0179 |

Limits and warnings
Texture, absorption, anomalous scattering and diffuse scattering are left out.
The neutron pattern is the nuclei's alone, with no magnetic lines.
In S194 46% of the rms force at 600 K isn't harmonic, so its values at that temperature and above are rough.
For Fe in S194 41% of the rms force isn't harmonic at 300 K, so that element's motion is rough from there.
No separate long-range electric term is added to the phonons, so the splitting of longitudinal from transverse optical modes is missing at Γ and rough near it.
Fluorescence from Fe would raise the background at this wavelength (copper Kα₁).
